# Thermal conductivity of the lattice: Al2ZnW3O13, polymorph F1

The nominal charges in Al2ZnW3O13 are Al +3, Zn +2, W +6 and O -2.

Thermal conductivity of the lattice of polymorph F1, from three-phonon and isotope scattering in the learned potential (phono3py, relaxation times, with the terms between branches)
Polymorph F1's values are those of ordering F1-1 (P1, 19 atoms) alone. It stands for 100% of the weight at 300 K, which is its own and that of any other orderings that weren't calculated and are assigned to it. It is periodic, so disorder among the sites isn't included.
| T (K) | Mean over directions (W/(m K)) | Share from coherence between branches |
| --- | --- | --- |
| 100 | 19.8 | 0% |
| 200 | 7.29 | 2% |
| 300 | 4.65 | 6% |
| 600 | 2.61 | 20% |
| 900 | 2.04 | 32% |

At 300 K, in W/(m K)
| Mean | Error bar | Along a | Along b | Along c | Mean with 30 nm grains |
| --- | --- | --- | --- | --- | --- |
| 4.6 | ±1.7 | 4.13 | 5.35 | 4.27 | 2.26 |

Sources of the error bar of F1, added in quadrature
| Source | Arithmetic | Change (W/(m K)) |
| --- | --- | --- |
| Mesh, carried on to an endless one | (4.646 − 4.206)/(∛(360/168) − 1) | 1.521 |
| Range of the constants | 3.365 − 4.206 | −0.841 |

Diffusivity κ/C and effusivity √(κC) of F1, from the mean conductivity and the harmonic heat capacity
| T (K) | κ (W/(m K)) | C (MJ/(m³ K)) | Diffusivity (mm²/s) | Effusivity (W √s/(m² K)) |
| --- | --- | --- | --- | --- |
| 100 | 19.8 | 0.952 | 20.8 | 4340 |
| 300 | 4.65 | 2.51 | 1.85 | 3420 |
| 600 | 2.61 | 3.22 | 0.812 | 2900 |

The modes of F1 at 300 K, with medians weighted by the heat carried as particles
| Median frequency (THz) | Speed (km/s) | Lifetime (ps) | Mean free path (nm) |
| --- | --- | --- | --- |
| 1.6 | 2.47 | 18 | 51 |

Anharmonicity of F1
| T (K) | Width ÷ frequency, capped at 100%, mean by heat capacity | Heat capacity in overdamped modes | Anharmonic share of the rms force |
| --- | --- | --- | --- |
| 100 | 0.3% | 0.0% | 16% |
| 300 | 1.5% | 0.0% | 19% |
| 600 | 3.1% | 0.0% | 26% |

Limits and warnings
The bar is the mean's alone, and covers the mesh and the range of the third-order constants, but those constants weren't tested against DFT for F1. It doesn't cover the harmonic supercell's size, four-phonon scattering, the shift of frequencies with temperature or defects, which may matter more.
In F1 a shorter range for the third-order constants changes the value by −20%, so it isn't converged in that range.
No separate long-range electric term is added to the phonons, so the splitting of longitudinal from transverse optical modes is missing at Γ and rough near it.
The values are for a perfect crystal, and assume that the phase survives at each temperature.

Wall time and hardware
The test of anharmonicity, the third-order constants and phono3py's three runs, in the learned potential, for F1 (19 atoms in the cell): 782 s on one H100 and 20 CPU cores, both shared with up to five other calculations.


